# A search for the whole electrode reaction for F1-1: Na2Li3In2Cu3Ag2Sn4S2O12

Its self-consistent runs, the preliminary ones and those for corrections included. Energies and band edges depend on the cutoff and k-points, and different programs and functionals share no zero
| Program | Functional | Cutoff (eV) | Cell | Å³/atom | k-points | Energy (eV) | Pressure (GPa) | Largest force (eV/Å) |
| --- | --- | --- | --- | --- | --- | --- | --- | --- |
| VASP | r2scan+rvv10 (spin) | 500 | In16O24 | 13.093 | 4 | −570.43758 |  | 0.0326 |
| VASP | r2scan+rvv10 | 600 | In16O24 | 13.003 | 3 | −570.41631 | 0.024 | 0.0049 |
| VASP | r2scan+rvv10 | 600 | In16O24 | 13.003 | 8 | −570.43170 | 0.065 | 0.0064 |
| VASP | r2scan+rvv10 (spin) | 500 | Sn2O4 | 12.091 | 15 | −83.33456 |  | 0.0493 |
| VASP | r2scan+rvv10 | 600 | Sn2O4 | 12.034 | 12 | −83.33603 | −0.226 | 0.0032 |
| VASP | r2scan+rvv10 | 600 | Sn2O4 | 12.034 | 42 | −83.34061 | −0.148 | 0.0051 |
| VASP | r2scan+rvv10 (spin) | 500 | Na1In1S2 | 21.059 | 10 | −45.67285 |  | 0.0413 |
| VASP | r2scan+rvv10 | 600 | Na1In1S2 | 20.640 | 8 | −45.62071 | 0.138 | 0.0192 |
| VASP | r2scan+rvv10 | 600 | Na1In1S2 | 20.640 | 35 | −45.68149 | 0.060 | 0.0417 |
| VASP | r2scan+rvv10 (spin) | 500 | Li4Sn2O6 | 9.649 | 15 | −124.83000 |  | 0.0270 |
| VASP | r2scan+rvv10 | 600 | Li4Sn2O6 | 9.570 | 10 | −124.84735 | 0.087 | 0.0088 |
| VASP | r2scan+rvv10 | 600 | Li4Sn2O6 | 9.570 | 60 | −124.85040 | 0.076 | 0.0086 |
| VASP | r2scan+rvv10 (spin) | 500 | Na4S2O8 | 12.435 | 12 | −103.03082 |  | 0.0555 |
| VASP | r2scan+rvv10 | 600 | Na4S2O8 | 12.143 | 7 | −103.09043 | 0.019 | 0.0029 |
| VASP | r2scan+rvv10 | 600 | Na4S2O8 | 12.143 | 28 | −103.09106 | 0.049 | 0.0031 |
| VASP | r2scan+rvv10 (spin) | 500 | Na4In4Sn4O16 | 12.288 | 8 | −346.30389 |  | 0.1001 |
| VASP | r2scan+rvv10 | 600 | Na4In4Sn4O16 | 12.152 | 8 | −346.31914 | 0.001 | 0.0151 |
| VASP | r2scan+rvv10 | 600 | Na4In4Sn4O16 | 12.152 | 20 | −346.32817 | 0.006 | 0.0152 |
| VASP | r2scan+rvv10 (spin) | 500 | Li16Ag10 | 16.644 | 4 | −255.78472 |  | 0.0268 |
| VASP | r2scan+rvv10 | 600 | Li16Ag10 | 16.288 | 4 | −256.07213 | 0.004 | 0.0158 |
| VASP | r2scan+rvv10 (spin) | 500 | Li16Ag10 | 16.288 | 8 | −255.66949 |  | 0.0608 |
| VASP | r2scan+rvv10 | 500 | Li16Ag10 | 16.288 | 8 | −255.66948 |  | 0.0631 |
| VASP | r2scan+rvv10 | 600 | Li16Ag10 | 16.288 | 10 | −255.95654 | 0.004 | 0.0564 |
| VASP | r2scan+rvv10 (spin) | 500 | Cu7Li1 | 11.500 | 26 | −77.95691 |  | 0.1118 |
| VASP | r2scan+rvv10 | 600 | Cu7Li1 | 11.353 | 50 | −77.89188 | 0.093 | 0.0103 |
| VASP | r2scan+rvv10 (spin) | 500 | Cu7Li1 | 11.353 | 146 | −77.91966 |  | 0.0197 |
| VASP | r2scan+rvv10 | 500 | Cu7Li1 | 11.353 | 146 | −77.91966 |  | 0.0212 |
| VASP | r2scan+rvv10 | 600 | Cu7Li1 | 11.353 | 272 | −77.86855 | −0.115 | 0.0181 |
| VASP | r2scan+rvv10 (spin) | 500 | Li26In6 | 18.285 | 3 | −246.64156 |  | 0.0926 |
| VASP | r2scan+rvv10 | 600 | Li26In6 | 18.186 | 3 | −246.94818 | 0.023 | 0.0075 |
| VASP | r2scan+rvv10 | 600 | Li26In6 | 18.186 | 10 | −246.63064 | −0.139 | 0.0347 |
| VASP | r2scan+rvv10 (spin) | 500 | Li2O1 | 7.961 | 16 | −19.90133 |  | 0.0000 |
| VASP | r2scan+rvv10 | 600 | Li2O1 | 7.968 | 10 | −19.90801 | 0.002 | 0.0000 |
| VASP | r2scan+rvv10 | 600 | Li2O1 | 7.968 | 35 | −19.90823 | 0.003 | 0.0000 |
| VASP | r2scan+rvv10 (spin) | 500 | Li2S1 | 15.193 | 10 | −20.48585 |  | 0.0000 |
| VASP | r2scan+rvv10 | 600 | Li2S1 | 15.218 | 8 | −20.48852 | 0.004 | 0.0000 |
| VASP | r2scan+rvv10 | 600 | Li2S1 | 15.218 | 22 | −20.49586 | −0.152 | 0.0000 |
| VASP | r2scan+rvv10 (spin) | 500 | Li30Sn8 | 18.597 | 3 | −331.44026 |  | 0.0496 |
| VASP | r2scan+rvv10 | 600 | Li30Sn8 | 18.605 | 4 | −331.71199 | 0.066 | 0.0054 |
| VASP | r2scan+rvv10 | 600 | Li30Sn8 | 18.605 | 8 | −331.67442 | −0.013 | 0.0123 |
| VASP | r2scan+rvv10 (spin) | 500 | Cu1 | 11.454 | 20 | −10.59247 |  | 0.0000 |
| VASP | r2scan+rvv10 | 600 | Cu1 | 11.268 | 72 | −10.54406 | −0.087 | 0.0000 |
| VASP | r2scan+rvv10 (spin) | 500 | Cu1 | 11.268 | 120 | −10.55269 |  | 0.0000 |
| VASP | r2scan+rvv10 | 500 | Cu1 | 11.268 | 120 | −10.55269 |  | 0.0000 |
| VASP | r2scan+rvv10 | 600 | Cu1 | 11.268 | 286 | −10.54506 | 0.047 | 0.0000 |
| VASP | r2scan+rvv10 (spin) | 500 | Na4 | 37.219 | 10 | −13.22443 |  | 0.0000 |
| VASP | r2scan+rvv10 | 600 | Na4 | 37.002 | 14 | −13.13524 | −0.003 | 0.0000 |
| VASP | r2scan+rvv10 | 600 | Na4 | 37.002 | 72 | −13.11468 | 0.024 | 0.0000 |
| VASP | r2scan+rvv10 (spin) | 500 | Li2In1Ag1 | 17.527 | 8 | −50.30446 |  | 0.0000 |
| VASP | r2scan+rvv10 | 600 | Li2In1Ag1 | 17.348 | 10 | −50.28167 | −0.010 | 0.0000 |
| VASP | r2scan+rvv10 | 600 | Li2In1Ag1 | 17.348 | 72 | −50.32106 | −0.394 | 0.0000 |
| VASP | r2scan+rvv10 (spin) | 500 | Ag2Li2 | 15.945 | 12 | −46.17970 |  | 0.0000 |
| VASP | r2scan+rvv10 | 600 | Ag2Li2 | 15.832 | 21 | −46.16756 | −0.049 | 0.0000 |
| VASP | r2scan+rvv10 (spin) | 500 | Ag2Li2 | 15.832 | 48 | −46.18373 |  | 0.0000 |
| VASP | r2scan+rvv10 | 500 | Ag2Li2 | 15.832 | 48 | −46.18373 |  | 0.0000 |
| VASP | r2scan+rvv10 | 600 | Ag2Li2 | 15.832 | 180 | −46.22220 | −0.619 | 0.0000 |
| VASP | r2scan+rvv10 (spin) | 500 | Li4In2 | 18.707 | 16 | −62.73300 |  | 0.0625 |
| VASP | r2scan+rvv10 | 600 | Li4In2 | 18.393 | 24 | −62.84043 | −0.025 | 0.0091 |
| VASP | r2scan+rvv10 | 600 | Li4In2 | 18.393 | 80 | −62.80796 | −0.066 | 0.0247 |
| VASP | r2scan+rvv10 (spin) | 500 | Li14Sn4 | 17.565 | 8 | −161.37036 |  | 0.0794 |
| VASP | r2scan+rvv10 | 600 | Li14Sn4 | 17.580 | 11 | −161.52175 | 0.005 | 0.0245 |
| VASP | r2scan+rvv10 | 600 | Li14Sn4 | 17.580 | 33 | −161.52746 | −0.130 | 0.0590 |
